# A search for the easiest hydrolysis for F1-1: AlAg10B5Se6S8

Its self-consistent runs, the preliminary ones and those for corrections included. Energies and band edges depend on the cutoff and k-points, and different programs and functionals share no zero
| Program | Functional | Cutoff (eV) | Cell | Å³/atom | k-points | Energy (eV) | Pressure (GPa) | Largest force (eV/Å) |
| --- | --- | --- | --- | --- | --- | --- | --- | --- |
| VASP | r2scan+rvv10 (spin) | 500 | Ag8Se4 | 20.184 | 10 | −208.00235 |  | 0.0681 |
| VASP | r2scan+rvv10 | 600 | Ag8Se4 | 19.681 | 12 | −208.23296 | 0.037 | 0.0096 |
| VASP | r2scan+rvv10 (spin) | 500 | Ag8Se4 | 19.681 | 24 | −208.08990 |  | 0.0085 |
| VASP | r2scan+rvv10 | 500 | Ag8Se4 | 19.681 | 24 | −208.08989 |  | 0.0120 |
| VASP | r2scan+rvv10 | 600 | Ag8Se4 | 19.681 | 48 | −208.24038 | 0.020 | 0.0089 |
| VASP | r2scan+rvv10 (spin) | 500 | B16S24 | 25.291 | 4 | −323.02641 |  | 0.0743 |
| VASP | r2scan+rvv10 | 600 | B16S24 | 19.626 | 4 | −324.35446 | −0.002 | 0.0206 |
| VASP | r2scan+rvv10 | 600 | B16S24 | 19.644 | 4 | −324.35687 | 0.009 | 0.0030 |
| VASP | r2scan+rvv10 | 600 | B16S24 | 19.644 | 12 | −324.35852 | 0.065 | 0.0037 |
| VASP | r2scan+rvv10 (spin) | 500 | Al2Ag2S4 | 21.269 | 8 | −89.36711 |  | 0.0320 |
| VASP | r2scan+rvv10 | 600 | Al2Ag2S4 | 20.979 | 5 | −89.34473 | −0.000 | 0.0049 |
| VASP | r2scan+rvv10 | 600 | Al2Ag2S4 | 20.979 | 20 | −89.42156 | −0.012 | 0.0684 |
| VASP | r2scan+rvv10 (spin) | 500 | Al2Ag2Se4 | 24.587 | 6 | −113.18006 |  | 0.0151 |
| VASP | r2scan+rvv10 | 600 | Al2Ag2Se4 | 24.345 | 5 | −113.10797 | −0.010 | 0.0080 |
| VASP | r2scan+rvv10 | 600 | Al2Ag2Se4 | 24.345 | 18 | −113.23320 | −0.107 | 0.0951 |
| VASP | r2scan+rvv10 | 600 | O1H2 | 650.000 | 1 | −15.06425 | −0.002 | 0.0013 |
| VASP | r2scan+rvv10 | 600 | O1H2 | 650.000 | 1 | −15.06426 | −0.002 | 0.0012 |
| VASP | r2scan+rvv10 | 600 | Se1H2 | 650.000 | 1 | −20.67330 | −0.001 | 0.0004 |
| VASP | r2scan+rvv10 (spin) | 500 | Ag2B2S4 | 17.665 | 12 | −86.32041 |  | 0.0935 |
| VASP | r2scan+rvv10 | 600 | Ag2B2S4 | 17.167 | 8 | −86.38537 | 0.007 | 0.0059 |
| VASP | r2scan+rvv10 | 600 | Ag2B2S4 | 17.167 | 30 | −86.38828 | 0.067 | 0.0114 |
| VASP | r2scan+rvv10 (spin) | 500 | Al2B2O6 | 7.938 | 13 | −92.71941 |  | 0.0480 |
| VASP | r2scan+rvv10 | 600 | Al2B2O6 | 7.857 | 10 | −92.73352 | −0.085 | 0.0021 |
| VASP | r2scan+rvv10 | 600 | Al2B2O6 | 7.857 | 32 | −92.73327 | −0.084 | 0.0017 |
